# Local structure and the atoms' vibrations: CsZnCuF4, polymorph S32

The nominal charges in CsZnCuF4 are Cs +1, Zn +2, Cu +1 and F -1.

Local structure and the atoms' vibrations of polymorph S32: near contacts, from the learned potential's harmonic phonons
| Pair | Contacts in the primitive cell | Mean length (Å) | Static variance (Å²) | Thermal σ² at 20 K (Å²) | At 300 K | Range of lengths (Å) | Range of σ² at 300 K |
| --- | --- | --- | --- | --- | --- | --- | --- |
| Cu–F | 16 | 1.834 | 0.0004 | 0.0023 | 0.0029 | 1.808 to 1.867 | 0.0025 to 0.0035 |
| Zn–F | 47 | 2.026 | 0.0028 | 0.0036 | 0.0064 | 1.896 to 2.169 | 0.0032 to 0.0143 |
| Cs–F | 67 | 3.055 | 0.0199 | 0.0072 | 0.0312 | 2.830 to 3.424 | 0.0117 to 0.0706 |

The atoms' vibrations in S32, where β is the reduced partition function ratio for a nominal isotope one unit heavier than the element's mean mass
| Element | Kinetic energy at 300 K (meV) | Mean force constant (N/m) | 1000 ln β per mass unit at 300 K | At 600 K |
| --- | --- | --- | --- | --- |
| F | 45.47 | 108 | 12.95 | 3.40 |
| Cu | 41.86 | 169 | 1.85 | 0.49 |
| Zn | 42.26 | 187 | 2.03 | 0.52 |
| Cs | 39.19 | 44 | 0.12 | 0.03 |

Limits and warnings
The motion is harmonic, so the peaks are symmetric. These values have no error bar of their own.
For these phonons DFT's structure of S32 was relaxed afresh in the learned potential, which changed it by 3.3% in volume and up to 1.06 Å in an atom's place. The phonons are those of the result, which can differ from the search's structure too.
With the force constants interpolated between the supercell's own wave vectors, S32 has imaginary modes down to 0.13i THz, which are left out of any sum that meets them. At q = (0, −1/6, −1/6) in the conventional cell's reciprocal axes, interpolation gives 0.13i THz, and a supercell that holds that wave vector gives 0.22 THz. So that mode is an artefact of the interpolation.
In S32 57% of the rms force at 600 K isn't harmonic, so its values at that temperature and above are rough.
For Cs in S32 44% of the rms force isn't harmonic at 300 K, so that element's motion is rough from there.
No separate long-range electric term is added to the phonons, so the splitting of longitudinal from transverse optical modes is missing at Γ and rough near it.
The Cs–F shell has no clear end, as the next distance after 3.424 Å is 3.555 Å.

Wall time and hardware
The phonons, the pair distributions and the neutron spectra together, in the learned potential, for S32 (56 atoms in the cell): 48 s on one H100 and 20 CPU cores, both shared with up to five other calculations.
